# Carrier masses: KRbNb3TlO9, polymorph S1464

The nominal charges in KRbNb3TlO9 are K +1, Rb +1, Nb +5, Tl +1 and O -2.

Band edges (VASP, r²SCAN without spin–orbit coupling; interpolated by BoltzTraP2)
| State | Share that it stands for at 300 K | k-points | Valence top (eV) | Conduction bottom (eV) | Gap (eV) | Fit's miss at held-out points (meV) |
| --- | --- | --- | --- | --- | --- | --- |
| S1464 | 1.00 | 76 | 2.747 | 5.887 | 3.140 | 0.5 |

Effective masses at 300 K and a net doping of 10¹⁷ per cm³, in mₑ (BoltzTraP2; the conductivity mass is the harmonic mean of three perpendicular axes; k and [u v w], a lattice direction within 8°, refer to the cell that was run, which may be oblique and unlike the conventional one, and directions in round brackets are Cartesian in its frame; ± is the largest change with a tenth of the k-points left out)
| State | Carriers | Edge's character in the run that relaxed the cell | Edge at k | Valleys there, with spin | Band's width (eV) | Conductivity mass | Lightest | Heaviest | Density-of-states mass |
| --- | --- | --- | --- | --- | --- | --- | --- | --- | --- |
| S1464 | holes | O p 70%, Tl s 23% | (0.5, 0.5, 0.5) | 2 | 0.08 | 12.9 ± 0.3 | 6.8 along [2 0 −1] | 30 along [2 1 2] | 7.2 |
| S1464 | electrons | Nb d 83%, O p 12% | (0, 0.5, 0) | 2 | 0.09 | 8.85 ± 0.09 | 3.4 along [1 0 0] | over 30 along [1 2 −1] | 8.6 |

The undoped crystal, with the gap for atoms at rest widened by 1.34 eV, as the dielectric-dependent hybrid of r²SCAN widens it
| State | T (K) | Gap (eV) | N_c (per cm³) | N_v (per cm³) | Carriers of each kind (per cm³) |
| --- | --- | --- | --- | --- | --- |
| S1464 | 300 | 4.48 | 6.3×10²⁰ | 4.8×10²⁰ | 1.2×10⁻¹⁷ |
| S1464 | 600 | 4.48 | 1.6×10²¹ | 1.1×10²¹ | 200 |
| S1464 | 900 | 4.48 | 2.5×10²¹ | 1.6×10²¹ | 5.5×10⁸ |

No mobility from the Boltzmann equation
For holes: The holes' conductivity mass is over 3 electron masses, so they would go only about an atomic spacing between collisions, and band transport doesn't describe them.
For electrons: The electrons' conductivity mass is over 3 electron masses, so they would go only about an atomic spacing between collisions, and band transport doesn't describe them.

Wall time and hardware
VASP, r²SCAN, the density and the bands at 76 k-points, with their fit; 60 atoms; 8047 s on 60 CPUs (AMD EPYC)
BoltzTraP2, four fits of the bands with their transport sums; 60 atoms; 14 s on 4 CPUs (AMD EPYC)
BoltzTraP2, one fit with the sums for the Hall factor; 60 atoms; 15 s on 16 CPUs (AMD EPYC)
